# Excerpts of the magnetic runs: Ba5MgZnFeAgBr18 (part 2 of 4)

These runs are our DFT code's, and start from VASP's structure. Unless another functional is named they are based on r²SCAN, with a Hubbard U where the polymorph has one.

The nominal charges in Ba5MgZnFeAgBr18 are Ba +2, Mg +2, Zn +2, Fe +2, Ag +2 and Br -1.

Our DFT code, HSE06, polymorph S147, the lowest order, run in supercell 101/010/002
Crystal: 54 atoms, lattice volume = 1736.777 Å³
Magnetization: 0.0000 μB (233.0000 up, 233.0000 down)
Absolute magnetization: 10.1636 μB (∫|ρ↑−ρ↓|, with the PAW one-centre terms)
E sigma→0 (E₀):  -194529.596196 eV

Our DFT code, HSE06, polymorph S147, a rival (uu in 101/010/002), run in supercell 101/010/002
Crystal: 54 atoms, lattice volume = 1736.777 Å³
Magnetization: 10.0000 μB (238.0000 up, 228.0000 down)
Absolute magnetization: 10.1920 μB (∫|ρ↑−ρ↓|, with the PAW one-centre terms)
E sigma→0 (E₀):  -194529.595890 eV

That rival above the lowest order, polymorph S147. It is the closest among the orders that fit one supercell with the lowest, kept their moments before the hybrid and differ from it in the fitted pairs' alignments. The hybrid's difference is rounded to a hundredth of a meV
functional  meV a primitive cell
r²SCAN+U    0.166
HSE06       0.150
other orders that lie below that rival in r²SCAN+U and weren't run in HSE06: 19, the nearest within 0.030 meV of the lowest

No Monte Carlo for polymorph S147, as the fit doesn't determine the couplings: the orders' rms energy is under a tenth of a meV
range of the orders' energies, a spin, over k_B (K): 1.93

The lowest order after its own relaxation in r²SCAN+U+D4, polymorph S147. A supercell has its own k-mesh, so this energy doesn't compare with the primitive cell's
state         atoms  volume (Å³ an atom)  space group  E (eV)         gap (eV)  moments (μB)
lowest order  54     32.163               P1           -194971.00677  1.019     Fe +3.98,-3.98 Br |m| 0.00 to 0.12 Ag +0.00,-0.00



Our DFT code, the lowest of the runs with spin–orbit coupling, polymorph S147. Fully relativistic potentials give this energy a zero of its own.
  R²SCAN+U gives a shell that isn't half full too little orbital moment, in an f shell by several times, so its orbital and total
  moments here are unreliable
Magnetization: |M| = 0.0000 μB,  M = (+0.0000, +0.0000, -0.0000) μB
E sigma→0 (E₀):  -194685.843925 eV
--- Hubbard shell moments (per corrected site; Tr N in electrons; μ in μ_B) ---
  shell 0 (Fe): Tr N=5.9525  μ_S=(-0.1022, +1.4542, +3.7480)  μ_L=(-0.0042, +0.0392, +0.0951)  μ=(-0.1063, +1.4933, +3.8431)
  shell 1 (Ag): Tr N=9.9640  μ_S=(+0.0000, +0.0000, +0.0002)  μ_L=(-0.0001, -0.0001, +0.0001)  μ=(-0.0001, -0.0000, +0.0003)
  shell 2 (Fe): Tr N=5.9525  μ_S=(+0.1022, -1.4542, -3.7480)  μ_L=(+0.0042, -0.0392, -0.0951)  μ=(+0.1063, -1.4933, -3.8431)
  shell 3 (Ag): Tr N=9.9640  μ_S=(-0.0000, -0.0000, -0.0002)  μ_L=(+0.0001, +0.0001, -0.0001)  μ=(+0.0001, +0.0000, -0.0003)

Our DFT code, high-frequency dielectric tensor by linear response in HSE06, polymorph S147, and the hybrid's share of exact exchange
  3.559   -0.081    0.024
 -0.081    3.445    0.025
  0.024    0.025    3.480
3 / trace = 3 / 10.483 = 0.286
Our DFT code warned that the k-mesh looks too coarse for this response.

On the structure relaxed in r2SCAN+EpsX+D4, polymorph S147 (54 atoms, P1, 31.821 Å³ an atom). The gaps are between the points of a coarse k-mesh, and so are upper limits
method and order                E (eV)         gap (eV)  net moment (μB)  moments (μB)
r2SCAN+EpsX+D4, lowest order    -194950.74569  3.264     0.0              Fe +4.09,-4.09 Br |m| 0.00 to 0.12 Ag +0.00,-0.00
r2SCAN+EpsX+D4, parallel spins  -194950.74548  3.255     10.0             Fe +4.09,+4.09 Br |m| 0.00 to 0.12 Ag +0.00,+0.00
HSE06+D4, lowest order          -194542.50568  1.849     0.0              Fe +3.96,-3.96 Br |m| 0.00 to 0.13 Ag +0.00,-0.00

The lowest order's own cell after that relaxation, and its moments over 0.3 μB, polymorph S147
a =  -1.8279  -9.6691  -0.0014  (Å; length 9.840)
b =  -8.1421   5.2238  -9.0500  (Å; length 13.247)
c =   9.6526  -4.4772  -9.0582  (Å; length 13.974)
element  fractional position   moment (μB)
Fe       0.7041 0.5689 0.5156  +4.09
Fe       0.2041 0.0689 0.0156  -4.09

Starting structure, polymorph S193, as r²SCAN+rVV10 relaxed it
atoms  volume (Å³ an atom)
27     32.657

Our DFT code, linear response in r²SCAN+U, polymorph S193, in a first state, with U in = Ag 4.0 eV, Fe 4.0 eV, cell repeated 1×1×1
Crystal: 27 atoms, lattice volume = 881.736 Å³
Fe (atom 1 and its equivalents): n₀ = 5.9817, χ₀ = -0.3741 eV⁻¹, χ = -0.1489 eV⁻¹, U = 4.044 eV
Ag (atom 21 and its equivalents): n₀ = 9.9713, χ₀ = -0.0049 eV⁻¹, χ = -0.0044 eV⁻¹, U = 19.692 eV

Mean energy of the shell's filled levels (eV), polymorph S193, and the U at which r²SCAN+U meets HSE06: U in + (HSE06 − at U in) / (at U in + 1 − at U in)
element  measured from                       HSE06  at U in  at U in + 1  U (eV)
Ag       the mean of the filled Br p levels  -0.3   -1.546   -2.023       1.39

Our DFT code, linear response in r²SCAN+U, polymorph S193, in the lowest state of the search below, with U in = Ag 1.39 eV, Fe 4.04 eV, cell repeated 1×1×1
Crystal: 27 atoms, lattice volume = 881.736 Å³
Fe (atom 1 and its equivalents): n₀ = 5.9803, χ₀ = -0.3744 eV⁻¹, χ = -0.1489 eV⁻¹, U = 4.045 eV
Ag (atom 21 and its equivalents): n₀ = 9.9644, χ₀ = -0.0073 eV⁻¹, χ = -0.0065 eV⁻¹, U = 15.928 eV

Mean energy of the shell's filled levels (eV), polymorph S193, and the U at which r²SCAN+U meets HSE06: U in + (HSE06 − at U in) / (at U in + 1 − at U in)
element  measured from                       HSE06  at U in  at U in + 1  U (eV)
Ag       the mean of the filled Br p levels  -0.3   -0.315   -0.784       1.36

U by element, polymorph S193. The U used comes from the state before the last search, as the mean over that element's sites, and the last column is how far it moves when recalculated in that search's lowest state
element  U used (eV)  from              change (eV)
Ag       1.39         matched to HSE06  -0.03
Fe       4.04         linear response   0.0

Occupation-matrix control in r²SCAN+U, polymorph S193, Fe with 6 electrons: 9 of 9 starts converged (the shell has 5 high-spin fillings), and the lowest 9 are listed
start                         above lowest (eV an ion)  gap (eV)  moments (μB)
↑ z2 xz yz x2-y2 xy, ↓ x2-y2  0.0000                    1.35      Fe +3.91 Br |m| 0.00 to 0.15 Ag +0.00
↑ z2 xz yz x2-y2 xy, ↓ z2     0.0000                    1.36      Fe +3.91 Br |m| 0.00 to 0.15 Ag +0.00
↑ z2 xz yz x2-y2 xy, ↓ xz     0.0000                    1.35      Fe +3.92 Br |m| 0.00 to 0.15 Ag +0.00
↑ z2 xz yz x2-y2 xy, ↓ yz     0.0000                    1.35      Fe +3.91 Br |m| 0.00 to 0.15 Ag +0.00
↑ z2 xz yz x2-y2 xy, ↓ xy     0.0000                    1.35      Fe +3.91 Br |m| 0.00 to 0.15 Ag +0.00
↑ z2 xz yz x2-y2, ↓ z2 x2-y2  0.0000                    1.35      Fe +3.91 Br |m| 0.00 to 0.15 Ag +0.00
↑ z2 xz x2-y2 xy, ↓ z2 x2-y2  0.0000                    1.35      Fe +3.91 Br |m| 0.00 to 0.15 Ag +0.00
↑ z2 xz x2-y2, ↓ z2 xz x2-y2  1.9372                    0.03      Fe +1.68 Br |m| 0.00 to 0.14 Ag -0.09
↑ z2 yz x2-y2, ↓ z2 yz x2-y2  2.4679                    0.05      Fe +1.79 Br |m| 0.00 to 0.15 Ag -0.07

Occupation-matrix control in r²SCAN+U, polymorph S193, Ag with 10 electrons: 1 of 1 starts converged (the shell has 1 high-spin filling), and the lowest 1 are listed
start                                     above lowest (eV an ion)  gap (eV)  moments (μB)
↑ z2 xz yz x2-y2 xy, ↓ z2 xz yz x2-y2 xy  0.0000                    1.35      Fe +3.91 Br |m| 0.00 to 0.15 Ag +0.00

U-ramping in r²SCAN+U, polymorph S193
share of U  E (eV)        gap (eV)
0           -97484.72588  0.826
0.1         -97484.54243  0.902
0.2         -97484.36133  0.983
0.4         -97484.00626  1.15
0.6         -97483.66091  1.27
0.8         -97483.32545  1.317
1           -97482.99998  1.351

The routes to the ground state at that U, polymorph S193. Each is named for its start, which the run is free to leave. The fillings tried have the nominal charge's count of electrons, or one within an electron of it. Where none of them beat the state that the search began with, an element's lowest filling is that state's
route                          E (eV)        gap (eV)  moments (μB)
lowest of all                  -97482.99998  1.349     Fe +3.91 Br |m| 0.00 to 0.15 Ag +0.00
each element's lowest filling  -97482.99998  1.351     Fe +3.92 Br |m| 0.00 to 0.15 Ag +0.00
Our code's search              -97482.99998  1.349     Fe +3.91 Br |m| 0.00 to 0.15 Ag +0.00
U-ramping                      -97482.99998  1.351     Fe +3.91 Br |m| 0.00 to 0.15 Ag +0.00

The state that goes on, after relaxation of the cell and atoms in r²SCAN+U+D4, polymorph S193
state      atoms  volume (Å³ an atom)  space group  E (eV)        gap (eV)  moments (μB)
filling 1  27     33.184               P1           -97485.43813  1.294     Fe +3.94 Br |m| 0.00 to 0.15 Ag +0.00

The primitive cell to which the supercells and wavevectors below refer, and its spins, polymorph S193
a =   8.7941   0.0007   0.0073  (Å; length 8.794)
b =  -0.2385   9.8951   0.0176  (Å; length 9.898)
c =  -0.4173  -0.8609  10.2945  (Å; length 10.339)
element  fractional position   moment (μB)
Fe       0.7363 0.1378 0.2068  +3.94

Collinear spin orders in r²SCAN+U, polymorph S193: the lowest 14 of 20, each against parallel spins in its own supercell (rows of the matrix on the primitive cell)
supercell    spins  above parallel (meV a primitive cell)  gap (eV)
110/020/001  ud     -0.176                                 1.32
101/011/002  ud     -0.175                                 1.32
100/011/002  ud     -0.152                                 1.33
100/020/001  ud     -0.150                                 1.33
102/012/003  uud    -0.126                                 1.31
101/012/003  uud    -0.123                                 1.31
101/011/003  uud    -0.121                                 1.31
120/030/001  uud    -0.120                                 1.31
102/011/003  uud    -0.119                                 1.31
100/012/003  uud    -0.118                                 1.33
110/030/001  uud    -0.117                                 1.31
100/030/001  uud    -0.102                                 1.32
100/011/003  uud    -0.096                                 1.34
101/010/002  ud     -0.051                                 1.31

The order that is called the lowest from here on, polymorph S193
ud in 101/011/002
It lies 0.000 meV a primitive cell above ud in 110/020/001, and is taken because a near-tie goes to the earlier supercell in a fixed list, and to parallel spins.

Heisenberg fit, E = −Σ J s·s′ over pairs of unit spins within 14.07 Å, polymorph S193: 20 orders, rms energy 0.109 meV, rms miss of an order that is left out 0.006 meV
pair   distance (Å)  pairs a cell  J (meV)  error (meV)
Fe–Fe  8.79–8.79     1             -0.013   0.001
Fe–Fe  9.90–9.90     1             -0.067   0.001
Fe–Fe  10.34–10.34   1             -0.007   0.001
Fe–Fe  13.08–13.08   1             -0.001   0.002
Fe–Fe  13.31–13.31   1             -0.001   0.002
Fe–Fe  13.40–13.40   1             0.001    0.002
Fe–Fe  13.73–13.73   1             -0.007   0.001
Fe–Fe  13.84–13.84   1             -0.001   0.002

Our DFT code, HSE06, polymorph S193, the lowest order, run in supercell 101/011/002
Crystal: 54 atoms, lattice volume = 1791.959 Å³
Magnetization: 0.0000 μB (233.0000 up, 233.0000 down)
Absolute magnetization: 10.1636 μB (∫|ρ↑−ρ↓|, with the PAW one-centre terms)
E sigma→0 (E₀):  -194529.949436 eV

Our DFT code, HSE06, polymorph S193, a rival (uu in 101/011/002), run in supercell 101/011/002
Crystal: 54 atoms, lattice volume = 1791.959 Å³
Magnetization: 10.0000 μB (238.0000 up, 228.0000 down)
Absolute magnetization: 10.1863 μB (∫|ρ↑−ρ↓|, with the PAW one-centre terms)
E sigma→0 (E₀):  -194529.949177 eV

That rival above the lowest order, polymorph S193. It is the closest among the orders that fit one supercell with the lowest, kept their moments before the hybrid and differ from it in the fitted pairs' alignments. The hybrid's difference is rounded to a hundredth of a meV
functional  meV a primitive cell
r²SCAN+U    0.175
HSE06       0.130
other orders that lie below that rival in r²SCAN+U and weren't run in HSE06: 19, the nearest within 0.000 meV of the lowest

Classical Monte Carlo on the fitted couplings, without anisotropy, polymorph S193. The order parameter m is the root of the spins' share in their strongest wavevector, and the other columns are the largest cell's. χ is from the net moment's mean square with nothing subtracted, so in a cell with a net moment it grows with the cell
T (K)   m, 384 spins  m, 1200 spins  m, 3136 spins  C (k_B a spin)  χ (μB/T a spin)  net moment / saturation  wavevector
0.0886  0.887         0.875          0.877          1.24            1.82             0.004                    0.5 0.5 0
0.118   0.834         0.836          0.829          1.13            1.64             0.004                    0.5 0.5 0
0.156   0.782         0.755          0.768          1.06            1.7              0.005                    0.5 0.5 0
0.207   0.666         0.663          0.675          1.39            1.94             0.006                    0.5 0.5 0
0.275   0.465         0.450          0.424          1.78            1.86             0.006                    0.5 0.5 0
0.365   0.277         0.183          0.126          1.11            2.47             0.008                    0.5 0.5 0.071
0.484   0.207         0.130          0.085          0.68            2.15             0.009                    0.5 0.5 0.071
0.643   0.174         0.108          0.071          0.40            2.12             0.010                    0.438 0.5 0.143

Peaks in that Monte Carlo, polymorph S193
spins  peak of m's variance (K)  maximum of smoothed C (K)  its height (k_B a spin)
384    0.28                      0.275                      1.52
1200   0.25                      0.295                      1.64
3136   0.28                      0.295                      1.70
peak of m's variance for 8 sets of couplings drawn from the fit's errors, each cooled through half as many temperatures, 384 spins (K): 0.31, 0.18, 0.29, 0.26, 0.29, 0.29, 0.26, 0.32
their standard deviation (K): 0.04
m at the lowest temperature (0.0151 K), from the smallest cell to the largest: 0.981, 0.981, 0.980
the largest cell's strongest wavevector at the 42 temperatures below the peak: 0.5 0.5 0 at 42
its highest m there: 0.980

The lowest order after its own relaxation in r²SCAN+U+D4, polymorph S193. A supercell has its own k-mesh, so this energy doesn't compare with the primitive cell's
state         atoms  volume (Å³ an atom)  space group  E (eV)        gap (eV)  moments (μB)
lowest order  54     33.184               P1           -194970.8805  1.314     Fe +3.94,-3.94 Br |m| 0.00 to 0.15 Ag -0.00,+0.00



Our DFT code, the lowest of the runs with spin–orbit coupling, polymorph S193. Fully relativistic potentials give this energy a zero of its own.
  R²SCAN+U gives a shell that isn't half full too little orbital moment, in an f shell by several times, so its orbital and total
  moments here are unreliable
Magnetization: |M| = 0.0000 μB,  M = (+0.0000, -0.0000, +0.0000) μB
E sigma→0 (E₀):  -194685.878568 eV
--- Hubbard shell moments (per corrected site; Tr N in electrons; μ in μ_B) ---
  shell 0 (Fe): Tr N=5.9697  μ_S=(+3.5279, -1.7747, +0.6467)  μ_L=(+0.0867, -0.0436, +0.0167)  μ=(+3.6146, -1.8183, +0.6634)
  shell 1 (Ag): Tr N=9.9657  μ_S=(-0.0006, +0.0003, -0.0001)  μ_L=(-0.0001, +0.0001, +0.0000)  μ=(-0.0007, +0.0004, -0.0001)
  shell 2 (Fe): Tr N=5.9697  μ_S=(-3.5279, +1.7747, -0.6467)  μ_L=(-0.0867, +0.0436, -0.0167)  μ=(-3.6146, +1.8183, -0.6634)
  shell 3 (Ag): Tr N=9.9657  μ_S=(+0.0006, -0.0003, +0.0001)  μ_L=(+0.0001, -0.0001, -0.0000)  μ=(+0.0007, -0.0004, +0.0001)



Our DFT code, high-frequency dielectric tensor by linear response in HSE06, polymorph S193, and the hybrid's share of exact exchange
  3.396    0.050   -0.012
  0.050    3.372   -0.015
 -0.012   -0.015    3.325
3 / trace = 3 / 10.092 = 0.297
Our DFT code warned that the k-mesh looks too coarse for this response.

On the structure relaxed in r2SCAN+EpsX+D4, polymorph S193 (54 atoms, P1, 32.878 Å³ an atom). The gaps are between the points of a coarse k-mesh, and so are upper limits
method and order                E (eV)         gap (eV)  net moment (μB)  moments (μB)
r2SCAN+EpsX+D4, lowest order    -194949.75314  3.709     0.0              Fe +4.03,-4.03 Br |m| 0.00 to 0.15 Ag -0.00,+0.00
r2SCAN+EpsX+D4, parallel spins  -194949.75293  3.697     10.0             Fe +4.03,+4.03 Br |m| 0.00 to 0.15 Ag +0.00,+0.00
HSE06+D4, lowest order          -194542.37114  2.127     0.0              Fe +3.89,-3.89 Br |m| 0.00 to 0.17 Ag -0.00,+0.00

The lowest order's own cell after that relaxation, and its moments over 0.3 μB, polymorph S193
a =  -8.5466  -9.8798  -0.0236  (Å; length 13.063)
b =   8.3552  -0.8491  10.2660  (Å; length 13.264)
c =  -8.9940   9.8533   0.0051  (Å; length 13.341)
element  fractional position   moment (μB)
Fe       0.1662 0.2066 0.3040  +4.03
Fe       0.6662 0.2066 0.8040  -4.03

Starting structure, polymorph S23, as r²SCAN+rVV10 relaxed it
atoms  volume (Å³ an atom)
54     31.193

Our DFT code, linear response in r²SCAN+U, polymorph S23, in a first state, with U in = Ag 4.0 eV, Fe 4.0 eV, cell repeated 1×1×1
Crystal: 54 atoms, lattice volume = 1684.407 Å³
Fe (atom 2 and its equivalents): n₀ = 5.9644, χ₀ = -0.3576 eV⁻¹, χ = -0.1436 eV⁻¹, U = 4.167 eV
Fe (atom 3 and its equivalents): n₀ = 5.9589, χ₀ = -0.3478 eV⁻¹, χ = -0.1425 eV⁻¹, U = 4.140 eV
Ag (atom 42 and its equivalents): n₀ = 9.9651, χ₀ = -0.0065 eV⁻¹, χ = -0.0059 eV⁻¹, U = 15.413 eV
Ag (atom 43 and its equivalents): n₀ = 9.9680, χ₀ = -0.0054 eV⁻¹, χ = -0.0048 eV⁻¹, U = 22.113 eV

Mean energy of the shell's filled levels (eV), polymorph S23, and the U at which r²SCAN+U meets HSE06: U in + (HSE06 − at U in) / (at U in + 1 − at U in)
element  measured from                       HSE06   at U in  at U in + 1  U (eV)
Ag       the mean of the filled Br p levels  -0.468  -1.73    -2.202       1.33

Our DFT code, linear response in r²SCAN+U, polymorph S23, in the lowest state of the search below, with U in = Ag 1.33 eV, Fe 4.15 eV, cell repeated 1×1×1
Crystal: 54 atoms, lattice volume = 1684.407 Å³
Fe (atom 2 and its equivalents): n₀ = 5.9597, χ₀ = -0.3622 eV⁻¹, χ = -0.1433 eV⁻¹, U = 4.219 eV
Fe (atom 3 and its equivalents): n₀ = 5.9543, χ₀ = -0.3441 eV⁻¹, χ = -0.1419 eV⁻¹, U = 4.141 eV
Ag (atom 42 and its equivalents): n₀ = 9.9555, χ₀ = -0.0101 eV⁻¹, χ = -0.0090 eV⁻¹, U = 12.260 eV
Ag (atom 43 and its equivalents): n₀ = 9.9604, χ₀ = -0.0079 eV⁻¹, χ = -0.0069 eV⁻¹, U = 17.825 eV

Mean energy of the shell's filled levels (eV), polymorph S23, and the U at which r²SCAN+U meets HSE06: U in + (HSE06 − at U in) / (at U in + 1 − at U in)
element  measured from                       HSE06   at U in  at U in + 1  U (eV)
Ag       the mean of the filled Br p levels  -0.468  -0.48    -0.945       1.3

U by element, polymorph S23. The U used comes from the state before the last search, as the mean over that element's sites, and the last column is how far it moves when recalculated in that search's lowest state
element  U used (eV)  from              change (eV)
Ag       1.33         matched to HSE06  -0.03
Fe       4.15         linear response   0.03

Occupation-matrix control in r²SCAN+U, polymorph S23, Fe with 6 electrons: 9 of 9 starts converged (the shell has 5 high-spin fillings), and the lowest 9 are listed
start                         above lowest (eV an ion)  gap (eV)  moments (μB)
↑ z2 xz yz x2-y2 xy, ↓ yz     0.0000                    1.12      Fe +3.94,+3.95 Br |m| 0.00 to 0.15 Ag +0.00,+0.00
↑ z2 xz yz x2-y2 xy, ↓ z2     0.0000                    1.13      Fe +3.94,+3.95 Br |m| 0.00 to 0.15 Ag +0.00,+0.00
↑ z2 xz yz x2-y2 xy, ↓ x2-y2  0.0000                    1.12      Fe +3.94,+3.95 Br |m| 0.00 to 0.15 Ag +0.00,+0.00
↑ z2 xz yz x2-y2 xy, ↓ xz     0.2240                    0.05      Fe +3.94,+3.41 Br |m| 0.00 to 0.15 Ag -0.03,-0.03
↑ z2 xz yz x2-y2 xy, ↓ xy     0.5077                    0.01      Fe +3.36,+3.46 Ag -0.07,-0.03
↑ z2 xz xy, ↓ z2 xz xy        1.1149                    0.05      Fe +0.24,+3.40 Br |m| 0.00 to 0.15 Ag +0.04,-0.02
↑ z2 xz yz xy, ↓ xz xy        1.2715                    0.00      Fe +3.36,+1.87 Br |m| 0.00 to 0.11 Ag -0.08,-0.03
↑ xz yz x2-y2 xy, ↓ xz xy     1.6041                    0.11      Fe +1.65,+1.68 Br |m| 0.00 to 0.11 Ag -0.02,-0.01
↑ xz yz xy, ↓ xz yz xy        1.6889                    0.10      Fe +0.27,+1.68 Br |m| 0.00 to 0.11 Ag +0.04,-0.00

Occupation-matrix control in r²SCAN+U, polymorph S23, Ag with 10 electrons: 1 of 1 starts converged (the shell has 1 high-spin filling), and the lowest 1 are listed
start                                     above lowest (eV an ion)  gap (eV)  moments (μB)
↑ z2 xz yz x2-y2 xy, ↓ z2 xz yz x2-y2 xy  0.0000                    1.12      Fe +3.94,+3.95 Br |m| 0.00 to 0.15 Ag +0.00,+0.00

U-ramping in r²SCAN+U, polymorph S23
share of U  E (eV)         gap (eV)
0           -194969.47837  0.683
0.1         -194969.12451  0.769
0.2         -194968.77592  0.852
0.4         -194968.09491  0.989
0.6         -194967.43609  1.109
0.8         -194966.80032  1.155
1           -194966.18846  1.126

The routes to the ground state at that U, polymorph S23. Each is named for its start, which the run is free to leave. The fillings tried have the nominal charge's count of electrons, or one within an electron of it. Where none of them beat the state that the search began with, an element's lowest filling is that state's
route                          E (eV)         gap (eV)  moments (μB)
lowest of all                  -194966.18846  1.125     Fe +3.94,+3.95 Br |m| 0.00 to 0.15 Ag +0.00,+0.00
each element's lowest filling  -194966.18846  1.125     Fe +3.94,+3.95 Br |m| 0.00 to 0.15 Ag +0.00,+0.00
Our code's search              -194966.18846  1.125     Fe +3.94,+3.95 Br |m| 0.00 to 0.15 Ag +0.00,+0.00
U-ramping                      -194966.18846  1.126     Fe +3.94,+3.95 Br |m| 0.00 to 0.15 Ag +0.00,+0.00

Unlike fillings after relaxation of the cell and atoms in r²SCAN+U+D4, polymorph S23. The spin orders are calculated on filling 1
state                      atoms  volume (Å³ an atom)  space group  E (eV)         gap (eV)  moments (μB)
filling 1                  54     31.637               P1           -194971.27532  1.046     Fe +3.96,+3.98 Br |m| 0.00 to 0.15 Ag +0.00,+0.00
filling 2 (stopped short)  54     31.193               P1           -194970.77104  0.032     Fe +3.95,+3.42 Br |m| 0.00 to 0.15 Ag -0.03,-0.03
filling 3 (stopped short)  54     31.193               P1           -194969.0122   0.024     Fe +0.22,+3.42 Br |m| 0.00 to 0.16 Ag +0.04,-0.02

The primitive cell to which the supercells and wavevectors below refer, and its spins, polymorph S23
a =   9.7247  -0.0160  -0.0071  (Å; length 9.725)
b =  -1.6744   9.6351   0.0034  (Å; length 9.779)
c =  -3.1764  -2.9621  18.2395  (Å; length 18.749)
element  fractional position   moment (μB)
Fe       0.0890 0.1754 0.8425  +3.96
Fe       0.0491 0.1697 0.3353  +3.98

Collinear spin orders in r²SCAN+U, polymorph S23: the lowest 14 of 19, each against parallel spins in its own supercell (rows of the matrix on the primitive cell)
supercell    spins  above parallel (meV a primitive cell)  gap (eV)
100/011/002  uudd   -0.272                                 1.05
100/020/001  uddu   -0.247                                 1.05
100/011/002  uddu   -0.223                                 1.05
110/020/001  uudd   -0.183                                 1.05
200/010/001  uddu   -0.168                                 1.05
100/020/001  uudd   -0.155                                 1.05
110/020/001  uddu   -0.155                                 1.05
101/010/002  uddu   -0.144                                 1.06
100/011/002  uuud   -0.137                                 1.05
101/011/002  uddu   -0.133                                 1.05
101/010/002  uudd   -0.133                                 1.06
200/010/001  uudd   -0.125                                 1.05
100/010/001  ud     -0.125                                 1.05
101/011/002  uudd   -0.121                                 1.05

The order that is called the lowest from here on, polymorph S23
uudd in 100/011/002

Heisenberg fit, E = −Σ J s·s′ over pairs of unit spins within 14.91 Å, polymorph S23: 19 orders, rms energy 0.152 meV, rms miss of an order that is left out 0.043 meV
pair   distance (Å)  pairs a cell  J (meV)         error (meV)
Fe–Fe  9.32–9.32     1             -0.015          0.005
Fe–Fe  9.44–9.44     1             -0.008          0.005
Fe–Fe  9.72–9.72     2             -0.001          0.003
Fe–Fe  9.78–9.78     2             -0.020          0.003
Fe–Fe  11.98–11.98   1             not determined
Fe–Fe  12.54–12.54   2             -0.019          0.003
Fe–Fe  12.64–12.65   2             -0.004          0.006
Fe–Fe  12.69–12.69   1             not determined
Fe–Fe  13.55–13.56   1             0.001           0.005
Fe–Fe  14.10–14.10   1             0.000           0.005
Fe–Fe  14.32–14.32   1             -0.003          0.007
Fe–Fe  14.42–14.42   1             -0.002          0.007
Fe–Fe  14.44–14.44   1             not determined
Fe–Fe  14.81–14.81   1             not determined

Our DFT code, HSE06, polymorph S23, the lowest order, run in supercell 100/011/002
Crystal: 108 atoms, lattice volume = 3416.743 Å³
Magnetization: 0.0000 μB (466.0000 up, 466.0000 down)
Absolute magnetization: 20.3239 μB (∫|ρ↑−ρ↓|, with the PAW one-centre terms)
E sigma→0 (E₀):  -389059.292390 eV

Our DFT code, HSE06, polymorph S23, a rival (uddu in 100/011/002), run in supercell 100/011/002
Crystal: 108 atoms, lattice volume = 3416.743 Å³
Magnetization: 0.0000 μB (466.0000 up, 466.0000 down)
Absolute magnetization: 20.3244 μB (∫|ρ↑−ρ↓|, with the PAW one-centre terms)
E sigma→0 (E₀):  -389059.292319 eV

That rival above the lowest order, polymorph S23. It is the closest among the orders that fit one supercell with the lowest, kept their moments before the hybrid and differ from it in the fitted pairs' alignments. The hybrid's difference is rounded to a hundredth of a meV
functional  meV a primitive cell
r²SCAN+U    0.049
HSE06       0.040
other orders that lie below that rival in r²SCAN+U and weren't run in HSE06: 1, the nearest within 0.025 meV of the lowest

Classical Monte Carlo on the fitted couplings, without anisotropy, polymorph S23. Those that aren't determined keep the damped fit's own values. The order parameter m is the root of the spins' share in their strongest wavevector, and the other columns are the largest cell's. χ is from the net moment's mean square with nothing subtracted, so in a cell with a net moment it grows with the cell
T (K)   m, 512 spins  m, 1200 spins  m, 4096 spins  C (k_B a spin)  χ (μB/T a spin)  net moment / saturation  wavevector
0.0984  0.889         0.885          0.883          1.26            2.65             0.004                    0 0.5 0
0.131   0.848         0.843          0.838          1.37            2.81             0.005                    0 0.5 0
0.173   0.785         0.775          0.772          1.26            2.86             0.005                    0 0.5 0
0.23    0.683         0.666          0.660          1.47            3.21             0.007                    0 0.5 0
0.305   0.425         0.389          0.348          2.54            3.17             0.008                    0 0.5 0
0.405   0.185         0.134          0.082          0.39            3.65             0.009                    0 0.5 0.125
0.537   0.159         0.110          0.066          0.22            3.12             0.010                    0 0.5 0.25
0.713   0.146         0.102          0.059          0.10            3.17             0.012                    0 0.5 0.125

Peaks in that Monte Carlo, polymorph S23
spins  peak of m's variance (K)  maximum of smoothed C (K)  its height (k_B a spin)
512    0.31                      0.305                      2.28
1200   0.31                      0.305                      2.11
4096   0.31                      0.305                      2.06
peak of m's variance for 8 sets of couplings drawn from the fit's errors, each cooled through half as many temperatures, 512 spins (K): 0.28, 0.38, 0.35, 0.22, 0.23, 0.31, 0.29, 0.25
their standard deviation (K): 0.06
m at the lowest temperature (0.011 K), from the smallest cell to the largest: 0.989, 0.988, 0.988
the largest cell's strongest wavevector at the 48 temperatures below the peak: 0 0.5 0 at 48
its highest m there: 0.988

The lowest order after its own relaxation in r²SCAN+U+D4, polymorph S23. A supercell has its own k-mesh, so this energy doesn't compare with the primitive cell's
state         atoms  volume (Å³ an atom)  space group  E (eV)         gap (eV)  moments (μB)
lowest order  108    31.637               P1           -389942.55148  1.05      Fe +3.96,+3.98,-3.96,-3.98 Br |m| 0.00 to 0.15 Ag +0.00,-0.00,-0.00,+0.00



Our DFT code, the lowest of the runs with spin–orbit coupling, polymorph S23. Fully relativistic potentials give this energy a zero of its own.
  R²SCAN+U gives a shell that isn't half full too little orbital moment, in an f shell by several times, so its orbital and total
  moments here are unreliable
Magnetization: |M| = 0.0000 μB,  M = (+0.0000, -0.0000, -0.0000) μB
E sigma→0 (E₀):  -389372.124084 eV
--- Hubbard shell moments (per corrected site; Tr N in electrons; μ in μ_B) ---
  shell 0 (Fe): Tr N=5.9511  μ_S=(-2.1836, -1.1917, -3.1615)  μ_L=(-0.0540, -0.0249, -0.0739)  μ=(-2.2377, -1.2166, -3.2354)
  shell 1 (Fe): Tr N=5.9468  μ_S=(-2.1859, -1.1927, -3.1650)  μ_L=(-0.0538, -0.0202, -0.0760)  μ=(-2.2398, -1.2129, -3.2410)
  shell 2 (Ag): Tr N=9.9576  μ_S=(-0.0011, -0.0006, -0.0015)  μ_L=(-0.0000, -0.0002, -0.0002)  μ=(-0.0011, -0.0008, -0.0018)
  shell 3 (Ag): Tr N=9.9617  μ_S=(+0.0000, +0.0000, +0.0001)  μ_L=(-0.0000, +0.0000, +0.0000)  μ=(+0.0000, +0.0000, +0.0001)
  shell 4 (Fe): Tr N=5.9511  μ_S=(+2.1836, +1.1917, +3.1615)  μ_L=(+0.0540, +0.0249, +0.0739)  μ=(+2.2377, +1.2166, +3.2354)
  (the other shells' lines are left out)



